# The study of a defect for F1-1: TaVAu2O6

Its self-consistent runs, the preliminary ones and those for corrections included. Energies and band edges depend on the cutoff and k-points, and different programs and functionals share no zero. A gap that is reported also takes in k-points off these meshes
| Program | Functional | Cutoff (eV) | Cell | Å³/atom | k-points | Energy (eV) | Band edges on its mesh (eV) | Pressure (GPa) | Largest force (eV/Å) |
| --- | --- | --- | --- | --- | --- | --- | --- | --- | --- |
| Our DFT code | r2scan+rvv10 | 500 | Au4Ta2V2O12 | 13.312 | 19 | −85184.40736 | 10.4867 11.6729 | −0.440 | 0.1557 |
| Our DFT code | r2scan+rvv10 | 500 | Au4Ta2V2O12 | 13.290 | 19 | −85184.40962 | 10.5340 11.7105 | −0.013 | 0.0061 |
| Our DFT code | r2scan+rvv10 | 500 | Au4Ta2V2O12 | 13.290 | 85 | −85184.41092 | 10.6094 11.6371 | −0.014 | 0.0078 |
| Our DFT code | r2scan (the frozen core as stored) | 500 | Au4Ta2V2O12 | 13.290 | 19 | −85207.34497 | 10.5464 11.7261 | 1.453 | 0.0755 |
| Our DFT code | r2scan (the frozen core as stored) | 500 | Au4Ta2V2O12 | 13.290 | 85 | −85207.34627 | 10.6212 11.6534 | 1.452 | 0.0741 |
| Our DFT code | r2scan (the frozen core as stored) | 500 | Au4Ta2V2O12 | 13.290 | 85 | −85207.34627 | 10.6212 11.6534 |  |  |
| Our DFT code | hse06 (the frozen core as stored) | 500 | Au4Ta2V2O12 | 13.290 | 31 | −85108.13105 | 10.2616 12.0263 |  |  |
| Our DFT code | r2scan (the frozen core as stored) | 500 | Au4Ta2V2O12 | 13.290 | 42 | −85207.34631 | 10.6598 11.6536 | 1.453 | 0.0740 |
| VASP | r2scan | 420 | Au4Ta2V2O12 | 13.290 | 42 | −437.95963 |  | 0.718 | 0.4664 |
| VASP | r2scan+rvv10 | 420 | Au4Ta2V2O12 | 13.290 | 42 | −433.67877 |  | −0.595 | 0.5153 |
| Our DFT code | r2scan | 500 | Au4Ta2V2O12 | 13.290 | 19 | −85207.31900 | 10.5492 11.7311 | 1.558 | 0.0576 |
| Our DFT code | r2scan | 500 | Au4Ta2V2O12 | 13.290 | 85 | −85207.32030 | 10.6240 11.6585 | 1.557 | 0.0570 |
| Our DFT code | r2scan | 500 | Au4Ta2V2O12 | 13.290 | 19 | −85207.31900 | 10.5492 11.7311 |  |  |
| Our DFT code | r2scan | 500 | Au4Ta2V2O12 | 13.290 | 46 | −85207.32025 | 10.5483 11.6515 |  |  |
| VASP | r2scan+rvv10 | 420 | Au1 | 17.537 | 104 | −50.38272 |  | −1.647 | 0.0000 |
| VASP | r2scan+rvv10 | 420 | Ta1 | 18.044 | 104 | −48.41503 |  | −0.911 | 0.0000 |
| VASP | r2scan+rvv10 | 420 | V1 | 13.261 | 145 | −13.81436 |  | −1.153 | 0.0000 |
| Our DFT code | r2scan+rvv10 (spin) | 500 | Au4O6 | 13.332 | 20 | −56037.39884 | 10.7423 12.1685 | −2.607 | 0.1681 |
| Our DFT code | r2scan+rvv10 | 500 | Au4O6 | 12.969 | 16 | −56037.43993 | 11.2648 12.7080 | 0.026 | 0.0157 |
| Our DFT code | r2scan+rvv10 | 500 | Au4O6 | 12.969 | 72 | −56037.44053 | 11.2730 12.6275 | 0.026 | 0.0155 |
| Our DFT code | r2scan+rvv10 (spin) | 500 | Ta8V8O40 | 16.388 | 6 | −125646.98796 | 2.7306 5.2665 | −0.913 | 0.3315 |
| Our DFT code | r2scan+rvv10 | 500 | Ta8V8O40 | 15.866 | 6 | −125647.12404 | 2.9049 5.6821 | −0.005 | 0.0254 |
| Our DFT code | r2scan+rvv10 | 500 | Ta8V8O40 | 15.866 | 15 | −125647.12446 | 2.9049 5.6821 | −0.005 | 0.0254 |
| Our DFT code | r2scan+rvv10 (spin) | 500 | V8O14 | 10.077 | 26 | −31309.39162 |  | −3.266 | 0.2239 |
| Our DFT code | r2scan+rvv10 (spin) | 500 | V8O14 | 9.931 | 37 | −31309.44577 |  | 0.025 | 0.0180 |
| Our DFT code | r2scan+rvv10 | 420 | V8O14 | 9.931 | 51 | −31305.13795 |  | −6.154 | 1.1216 |
| Our DFT code | r2scan+rvv10 (spin) | 420 | V8O14 | 9.931 | 51 | −31309.36033 |  | 0.050 | 0.0230 |
| Our DFT code | r2scan+rvv10 (spin) | 420 | V8O14 | 9.931 | 51 | −31308.56031 |  | 0.559 | 0.6960 |
| Our DFT code | r2scan+rvv10 (spin) | 420 | V8O14 | 9.931 | 51 | −31308.61958 | 11.8063 11.8252 | 0.329 | 0.7563 |
| Our DFT code | r2scan+rvv10 (spin) | 420 | V8O14 | 9.931 | 51 | −31308.75975 |  | 0.346 | 0.9708 |
| Our DFT code | r2scan+rvv10 (spin) | 420 | V8O14 | 9.931 | 51 | −31308.82720 | 11.7812 11.8421 | 0.567 | 0.3879 |
| Our DFT code | r2scan+rvv10 (spin) | 420 | V8O14 | 9.931 | 51 | −31308.70007 |  | −0.045 | 0.5960 |
| Our DFT code | r2scan+rvv10 (spin) | 420 | V8O14 | 9.931 | 51 | −31308.47411 |  | 0.058 | 0.9192 |
| Our DFT code | r2scan+rvv10 (spin) | 420 | V8O14 | 9.931 | 51 | −31308.43125 |  | 0.404 | 0.7689 |
| Our DFT code | r2scan+rvv10 (spin) | 420 | V8O14 | 9.931 | 51 | −31308.51644 | 11.7811 11.8334 | 0.386 | 0.7114 |
| Our DFT code | r2scan+rvv10 (spin) | 500 | V8O14 | 9.964 | 37 | −31308.82236 | 11.7805 11.8976 | 0.008 | 0.0400 |
| Our DFT code | r2scan+rvv10 (spin) | 500 | V8O14 | 9.931 | 221 | −31309.44545 |  | 0.019 | 0.0200 |
| Our DFT code | r2scan+rvv10 (spin) | 500 | V8O14 | 9.964 | 88 | −31308.82252 | 11.7564 11.8907 | 0.009 | 0.0399 |
| Our DFT code | r2scan+rvv10 (spin) | 500 | V6O10 | 10.182 | 21 | −23197.76493 |  | −3.228 | 0.2052 |
| Our DFT code | r2scan+rvv10 (spin) | 500 | V6O10 | 10.030 | 31 | −23197.84152 |  | 0.072 | 0.0127 |
| Our DFT code | r2scan+rvv10 | 420 | V6O10 | 10.030 | 36 | −23194.13136 |  | −7.219 | 0.8195 |
| Our DFT code | r2scan+rvv10 (spin) | 420 | V6O10 | 10.030 | 36 | −23197.77822 |  | 0.104 | 0.0154 |
| Our DFT code | r2scan+rvv10 (spin) | 420 | V6O10 | 10.030 | 61 | −23197.13752 |  | 0.585 | 0.4591 |
| Our DFT code | r2scan+rvv10 (spin) | 420 | V6O10 | 10.030 | 61 | −23196.93969 |  | 0.645 | 0.2690 |
| Our DFT code | r2scan+rvv10 (spin) | 420 | V6O10 | 10.030 | 36 | −23197.30154 |  | 0.634 | 0.7945 |
| Our DFT code | r2scan+rvv10 (spin) | 420 | V12O20 | 10.030 | 21 | −46394.57336 |  | 0.183 | 0.1632 |
| Our DFT code | r2scan+rvv10 (spin) | 420 | V12O20 | 10.030 | 21 | −46394.40149 |  | 0.375 | 0.6101 |
| Our DFT code | r2scan+rvv10 (spin) | 500 | V6O10 | 10.066 | 31 | −23197.53094 |  | 0.120 | 0.0270 |
| Our DFT code | r2scan+rvv10 (spin) | 500 | V6O10 | 10.030 | 152 | −23197.84092 |  | 0.063 | 0.0186 |
| Our DFT code | r2scan+rvv10 (spin) | 500 | V6O10 | 10.066 | 162 | −23197.53025 |  | 0.122 | 0.0270 |
| Our DFT code | r2scan+rvv10 (spin) | 500 | V4O6 | 10.055 | 33 | −15086.02869 |  | −2.992 | 0.0935 |
| Our DFT code | r2scan+rvv10 (spin) | 500 | V4O6 | 9.916 | 44 | −15086.04557 |  | 0.079 | 0.0241 |
| Our DFT code | r2scan+rvv10 | 420 | V4O6 | 9.916 | 57 | −15083.58056 |  | −12.171 | 0.6695 |
| Our DFT code | r2scan+rvv10 (spin) | 420 | V4O6 | 9.916 | 57 | −15086.00708 |  | 0.126 | 0.0244 |
| Our DFT code | r2scan+rvv10 (spin) | 420 | V4O6 | 9.916 | 57 | −15085.81898 |  | −1.802 | 0.6685 |
| Our DFT code | r2scan+rvv10 (spin) | 420 | V4O6 | 9.916 | 98 | −15085.87210 |  | −1.843 | 0.3272 |
| Our DFT code | r2scan+rvv10 (spin) | 420 | V4O6 | 9.916 | 57 | −15085.87593 | 12.7054 12.7355 | −1.476 | 0.3514 |
| Our DFT code | r2scan+rvv10 (spin) | 420 | V8O12 | 9.916 | 33 | −30172.07897 |  | −1.331 | 0.3010 |
| Our DFT code | r2scan+rvv10 (spin) | 420 | V8O12 | 9.916 | 33 | −30172.04340 |  | −2.334 | 0.3580 |
| Our DFT code | r2scan+rvv10 (spin) | 420 | V8O12 | 9.916 | 33 | −30171.78581 |  | −1.505 | 0.4938 |
| Our DFT code | r2scan+rvv10 (spin) | 500 | V4O6 | 9.885 | 44 | −15086.06868 | 12.7374 13.0625 | 0.090 | 0.0186 |
| Our DFT code | r2scan+rvv10 (spin) | 500 | V8O12 | 9.783 | 26 | −30172.26250 |  | −0.053 | 0.0279 |
| Our DFT code | r2scan+rvv10 (spin) | 500 | V4O6 | 9.885 | 116 | −15086.06875 | 12.7476 13.0624 | 0.089 | 0.0187 |
| Our DFT code | r2scan+rvv10 (spin) | 500 | V8O12 | 9.783 | 138 | −30172.26073 |  | −0.050 | 0.0252 |
| Our DFT code | r2scan+rvv10 (spin) | 500 | Ta4O10 | 11.979 | 21 | −45466.35352 | 8.3860 12.0713 | −1.392 | 0.0730 |
| Our DFT code | r2scan+rvv10 | 500 | Ta4O10 | 11.823 | 16 | −45466.36896 | 8.5740 12.3549 | 0.137 | 0.0364 |
| Our DFT code | r2scan+rvv10 | 500 | Ta4O10 | 11.823 | 72 | −45466.36889 | 8.5740 12.3001 | 0.137 | 0.0364 |
| Our DFT code | r2scan+rvv10 (spin) | 500 | Ta12O29 | 13.975 | 9 | −135827.33269 |  | −0.988 | 0.5481 |
| Our DFT code | r2scan+rvv10 | 500 | Ta12O29 | 13.864 | 14 | −135827.45267 |  | −0.013 | 0.0054 |
| Our DFT code | r2scan+rvv10 (spin) | 420 | Ta12O29 | 13.864 | 14 | −135827.31121 |  | −0.001 | 0.0079 |
| Our DFT code | r2scan+rvv10 | 420 | Ta12O29 | 13.864 | 14 | −135827.31117 |  | −0.001 | 0.0073 |
| Our DFT code | r2scan+rvv10 (spin) | 420 | Ta12O29 | 13.864 | 14 | −135827.31292 |  | 0.006 | 0.0253 |
| Our DFT code | r2scan+rvv10 (spin) | 420 | Ta12O29 | 13.864 | 14 | −135827.31292 |  | 0.006 | 0.0254 |
| Our DFT code | r2scan+rvv10 (spin) | 420 | Ta12O29 | 13.864 | 14 | −135827.31122 |  | −0.001 | 0.0079 |
| Our DFT code | r2scan+rvv10 (spin) | 420 | Ta12O29 | 13.864 | 14 | −135827.31122 |  | −0.001 | 0.0080 |
| Our DFT code | r2scan+rvv10 | 500 | Ta12O29 | 13.864 | 56 | −135827.45867 |  | −0.019 | 0.0355 |
| Our DFT code | r2scan+rvv10 (spin) | 500 | Ta5O12 | 13.020 | 26 | −56546.19542 |  | −0.981 | 0.4740 |
| Our DFT code | r2scan+rvv10 | 500 | Ta5O12 | 12.860 | 37 | −56546.28183 |  | 0.017 | 0.0136 |
| Our DFT code | r2scan+rvv10 (spin) | 420 | Ta5O12 | 12.860 | 46 | −56546.22039 |  | 0.030 | 0.0540 |
| Our DFT code | r2scan+rvv10 | 420 | Ta5O12 | 12.860 | 46 | −56546.22039 |  | 0.033 | 0.0543 |
| Our DFT code | r2scan+rvv10 | 500 | Ta5O12 | 12.860 | 201 | −56546.28151 |  | 0.017 | 0.0356 |
| Our DFT code | r2scan+rvv10 (spin) | 500 | V4O10 | 12.552 | 20 | −17356.50133 | 4.1128 6.1113 | −3.920 | 1.0243 |
| Our DFT code | r2scan+rvv10 | 500 | V4O10 | 12.362 | 15 | −17356.56164 | 4.2869 6.3654 | −0.071 | 0.0209 |
| Our DFT code | r2scan+rvv10 | 500 | V4O10 | 12.332 | 15 | −17356.56194 | 4.3284 6.3938 | −0.014 | 0.0020 |
| Our DFT code | r2scan+rvv10 | 500 | V4O10 | 12.332 | 56 | −17356.56189 | 4.3350 6.3938 | −0.014 | 0.0020 |
| Our DFT code | r2scan+rvv10 (spin) | 500 | V9O21 | 11.620 | 12 | −38202.04742 |  | −3.578 | 0.7937 |
| Our DFT code | r2scan+rvv10 (spin) | 500 | V9O21 | 11.486 | 12 | −38202.15091 |  | 0.022 | 0.0076 |
| Our DFT code | r2scan+rvv10 | 420 | V9O21 | 11.486 | 15 | −38201.61296 |  | −0.792 | 0.4950 |
| Our DFT code | r2scan+rvv10 (spin) | 420 | V9O21 | 11.486 | 15 | −38202.03670 |  | 0.034 | 0.0606 |
| Our DFT code | r2scan+rvv10 (spin) | 420 | V9O21 | 11.486 | 20 | −38201.92847 |  | −0.087 | 0.1507 |
| Our DFT code | r2scan+rvv10 (spin) | 420 | V9O21 | 11.486 | 15 | −38201.92847 |  | −0.087 | 0.1508 |
| Our DFT code | r2scan+rvv10 (spin) | 420 | V9O21 | 11.486 | 15 | −38201.92846 |  | −0.088 | 0.1504 |
| Our DFT code | r2scan+rvv10 (spin) | 420 | V9O21 | 11.486 | 15 | −38202.03670 |  | 0.033 | 0.0606 |
| Our DFT code | r2scan+rvv10 (spin) | 500 | V9O21 | 11.486 | 48 | −38202.16071 |  | 0.006 | 0.0509 |
| Our DFT code | r2scan+rvv10 (spin) | 500 | V6O13 | 11.411 | 20 | −24901.06963 |  | −3.050 | 0.8386 |
| Our DFT code | r2scan+rvv10 (spin) | 500 | V6O13 | 11.281 | 28 | −24901.14463 |  | 0.014 | 0.0058 |
| Our DFT code | r2scan+rvv10 | 420 | V6O13 | 11.281 | 34 | −24900.22606 |  | −1.846 | 0.5491 |
| Our DFT code | r2scan+rvv10 (spin) | 420 | V6O13 | 11.281 | 34 | −24901.06438 |  | 0.038 | 0.0452 |
| Our DFT code | r2scan+rvv10 (spin) | 420 | V6O13 | 11.281 | 34 | −24900.73588 |  | −0.393 | 0.1584 |
| Our DFT code | r2scan+rvv10 (spin) | 420 | V6O13 | 11.281 | 34 | −24900.98663 |  | −0.132 | 0.1615 |
| Our DFT code | r2scan+rvv10 (spin) | 420 | V12O26 | 11.281 | 26 | −49801.28265 | 8.3031 8.3147 | −0.457 | 0.4327 |
| Our DFT code | r2scan+rvv10 (spin) | 420 | V6O13 | 11.281 | 34 | −24900.98664 |  | −0.131 | 0.1620 |
| Our DFT code | r2scan+rvv10 (spin) | 420 | V6O13 | 11.281 | 34 | −24901.06692 |  | 0.043 | 0.0441 |
| Our DFT code | r2scan+rvv10 (spin) | 420 | V12O26 | 11.281 | 22 | −49801.66162 |  | −0.232 | 0.2388 |
| Our DFT code | r2scan+rvv10 (spin) | 420 | V12O26 | 11.281 | 17 | −49802.12401 |  | 0.039 | 0.0434 |
| Our DFT code | r2scan+rvv10 (spin) | 420 | V12O26 | 11.281 | 17 | −49801.97317 |  | −0.139 | 0.1388 |
| Our DFT code | r2scan+rvv10 (spin) | 500 | V6O13 | 11.281 | 124 | −24901.14027 |  | 0.017 | 0.0081 |

Its other runs
| Program | Run | Functional | Cutoff or basis | Atoms | k-mesh | Charge | Energy (eV) | Levels round the gap (eV) |
| --- | --- | --- | --- | --- | --- | --- | --- | --- |
| VASP | supercell | pbesol | 300 eV | 80 | one point |  | −630.84633 | 3.906 3.943 5.035 5.085 |
| VASP | supercell | pbesol | 300 eV | 79 | one point | -1 | −622.59680 | 3.663 3.701 4.806 4.884 |
| VASP | supercell | pbesol | 300 eV | 79 | one point | -1 | −622.59517 | 3.663 3.703 4.807 4.885 |
| VASP | supercell | pbesol | 300 eV | 79 | one point | -1 | −623.00033 | 3.675 3.720 4.803 4.875 |
| VASP | supercell | pbesol | 300 eV | 79 | one point | -1 | −622.99992 | 3.676 3.721 4.804 4.875 |
| VASP | supercell | pbesol | 300 eV | 79 | one point | -1 | −622.27095 | 3.671 3.899 4.817 4.906 |
| VASP | supercell | pbesol | 300 eV | 79 | one point | -1 | −623.00065 | 3.676 3.721 4.804 4.875 |
| VASP | supercell | pbesol | 300 eV | 79 | one point | +1 | −630.28115 | 3.534 3.563 3.573 4.806 |
| VASP | supercell | pbesol | 300 eV | 79 | one point | +1 | −630.28120 | 3.535 3.563 3.573 4.807 |
| VASP | supercell | pbesol | 300 eV | 79 | one point | +1 | −625.71417 | 3.674 3.720 4.355 4.822 |
| VASP | supercell | pbesol | 300 eV | 79 | one point |  | −626.69201 | 3.600 3.606 4.803 4.867; 3.608 3.643 3.668 4.812 |
| VASP | supercell | pbesol | 300 eV | 79 | one point |  | −626.69002 | 3.600 3.606 4.803 4.867; 3.607 3.642 3.669 4.812 |
| VASP | supercell | r2scan+rvv10 | 420 eV | 80 | one point |  | −1735.12403 | 3.538 3.570 4.855 4.890 |
| VASP | supercell | r2scan+rvv10 | 420 eV | 79 | one point | -1 | −1681.14102 | 3.302 3.346 4.622 4.691 |
| VASP | supercell | r2scan+rvv10 | 420 eV | 79 | one point | +1 | −1687.67167 | 3.139 3.188 3.198 4.627 |
| VASP | supercell | r2scan+rvv10 | 420 eV | 79 | one point |  | −1684.47498 | 3.188 3.214 4.623 4.684; 3.226 3.288 3.325 4.635 |
| VASP | supercell distorted for a carrier | pbesol | 300 eV | 79 | one point | -1 | −622.83608 | 3.724 3.795 4.820 4.895 |
| VASP | supercell distorted for a carrier | pbesol | 300 eV | 79 | one point | -1 | −622.88719 | 3.719 3.788 4.814 4.889 |
